# A search for the whole electrode reaction for S2: KLuBr4

Its self-consistent runs, the preliminary ones and those for corrections included. Energies and band edges depend on the cutoff and k-points, and different programs and functionals share no zero
| Program | Functional | Cutoff (eV) | Cell | Å³/atom | k-points | Energy (eV) | Pressure (GPa) | Largest force (eV/Å) |
| --- | --- | --- | --- | --- | --- | --- | --- | --- |
| VASP | r2scan+rvv10 (spin) | 500 | Lu2Br6 | 36.146 | 10 | −169.46352 |  | 0.1085 |
| VASP | r2scan+rvv10 | 600 | Lu2Br6 | 32.997 | 7 | −169.54857 | −0.035 | 0.0069 |
| VASP | r2scan+rvv10 | 600 | Lu2Br6 | 32.997 | 33 | −169.54949 | −0.031 | 0.0065 |
| VASP | r2scan+rvv10 (spin) | 500 | K12Lu4Br24 | 34.294 | 4 | −642.64694 |  | 0.0583 |
| VASP | r2scan+rvv10 | 600 | K12Lu4Br24 | 33.155 | 2 | −642.70493 | 0.025 | 0.0062 |
| VASP | r2scan+rvv10 | 600 | K12Lu4Br24 | 33.155 | 10 | −642.77321 | −0.011 | 0.0118 |
| VASP | r2scan+rvv10 (spin) | 500 | K8Lu4Br20 | 30.906 | 5 | −541.56782 |  | 0.0914 |
| VASP | r2scan+rvv10 | 600 | K8Lu4Br20 | 29.852 | 3 | −541.68129 | 0.022 | 0.0121 |
| VASP | r2scan+rvv10 | 600 | K8Lu4Br20 | 29.852 | 10 | −541.68988 | 0.018 | 0.0128 |
| VASP | r2scan+rvv10 (spin) | 500 | Li1Br1 | 20.878 | 10 | −20.60768 |  | 0.0000 |
| VASP | r2scan+rvv10 | 600 | Li1Br1 | 20.242 | 8 | −20.60864 | 0.021 | 0.0000 |
| VASP | r2scan+rvv10 | 600 | Li1Br1 | 20.242 | 29 | −20.61835 | −0.082 | 0.0000 |
| VASP | r2scan+rvv10 (spin) | 500 | K8Li4Br12 | 31.038 | 5 | −283.89147 |  | 0.0260 |
| VASP | r2scan+rvv10 | 600 | K8Li4Br12 | 29.891 | 4 | −283.98665 | −0.004 | 0.0179 |
| VASP | r2scan+rvv10 | 600 | K8Li4Br12 | 29.891 | 14 | −283.98918 | −0.007 | 0.0120 |
| VASP | r2scan+rvv10 (spin) | 500 | Lu2 | 28.217 | 18 | −74.58426 |  | 0.0000 |
| VASP | r2scan+rvv10 | 600 | Lu2 | 28.793 | 48 | −74.59187 | −0.005 | 0.0000 |
| VASP | r2scan+rvv10 (spin) | 500 | Lu2 | 28.793 | 64 | −74.61984 |  | 0.0000 |
| VASP | r2scan+rvv10 | 500 | Lu2 | 28.793 | 64 | −74.58536 |  | 0.0000 |
| VASP | r2scan+rvv10 (spin) | 600 | Lu2 | 29.134 | 48 | −74.64132 | 0.026 | 0.0000 |
| VASP | r2scan+rvv10 (spin) | 600 | Lu2 | 29.134 | 162 | −74.63943 | −0.089 | 0.0000 |
| VASP | r2scan+rvv10 | 500 | Lu2 | 29.134 | 64 | −74.57357 |  | 0.0000 |
| VASP | r2scan+rvv10 (spin) | 500 | Lu2 | 29.134 | 64 | −74.63115 |  | 0.0000 |
| VASP | r2scan+rvv10 (spin) | 500 | Lu2 | 29.134 | 64 | −74.57998 |  | 0.0000 |
| VASP | r2scan+rvv10 (spin) | 500 | Lu4 | 29.134 | 100 | −149.15100 |  | 0.0017 |
| VASP | r2scan+rvv10 (spin) | 500 | Lu2 | 29.134 | 76 | −74.63325 |  | 0.0000 |
| VASP | r2scan+rvv10 (spin) | 500 | Lu4 | 29.134 | 58 | −149.22666 |  | 0.0703 |
| VASP | r2scan+rvv10 (spin) | 500 | Lu2 | 29.134 | 80 | −74.63306 |  | 0.0000 |
| VASP | r2scan+rvv10 (spin) | 500 | Lu4 | 29.134 | 100 | −149.15021 |  | 0.0038 |
